# HSE06 under pressure for F1-1: Cs2KZn6H12Au3N6O30

Its self-consistent runs, the preliminary ones and those for corrections included. Energies and band edges depend on the cutoff and k-points, and different programs and functionals share no zero. A gap that is reported also takes in k-points off these meshes
| Program | Functional | Cutoff (eV) | Cell | Å³/atom | k-points | Energy (eV) | Band edges on its mesh (eV) | Pressure (GPa) | Largest force (eV/Å) |
| --- | --- | --- | --- | --- | --- | --- | --- | --- | --- |
| Our DFT code | r2scan+rvv10 | 500 | Cs2K1Zn6Au3N6H12O30 | 12.659 | 31 | −91862.33224 | 3.8810 6.3377 | −0.044 | 0.0017 |
| Our DFT code | r2scan+rvv10 | 500 | Cs2K1Zn6Au3N6H12O30 | 12.786 | 31 | −91862.32177 | 3.7531 6.2551 | −0.280 | 0.0020 |
| Our DFT code | r2scan+rvv10 | 500 | Cs2K1Zn6Au3N6H12O30 | 12.786 | 31 | −91862.32051 | 3.7611 6.2447 | −0.289 | 0.0013 |
| Our DFT code | r2scan+rvv10 | 500 | Cs2K1Zn6Au3N6H12O30 | 12.786 | 31 | −91862.32263 | 3.7824 6.2504 | −0.264 | 0.0019 |
| Our DFT code | r2scan+rvv10 | 500 | Cs2K1Zn6Au3N6H12O30 | 12.659 | 31 | −91862.32764 | 3.8765 6.3459 | −0.010 | 0.0012 |
| Our DFT code | r2scan+rvv10 | 500 | Cs2K1Zn6Au3N6H12O30 | 12.659 | 31 | −91862.32916 | 3.8811 6.3439 | −0.021 | 0.0009 |
| Our DFT code | r2scan+rvv10 | 500 | Cs2K1Zn6Au3N6H12O30 | 12.659 | 31 | −91862.32664 | 3.8859 6.3426 | −0.048 | 0.0020 |
| Our DFT code | r2scan+rvv10 | 500 | Cs2K1Zn6Au3N6H12O30 | 12.408 | 31 | −91862.31401 | 4.1116 6.5123 | 0.444 | 0.0015 |
| Our DFT code | r2scan+rvv10 | 500 | Cs2K1Zn6Au3N6H12O30 | 12.915 | 31 | −91862.30672 | 3.6563 6.1685 | −0.475 | 0.0011 |
| Our DFT code | hse06 | 500 | Cs2K1Zn6Au3N6H12O30 | 12.659 | 6 | −91747.53132 | 3.4325 6.8747 |  |  |
| Our DFT code | r2scan+rvv10 | 500 | Cs2K1Zn6Au3N6H12O30 | 12.408 | 10 | −91862.31410 | 4.1120 6.5152 |  |  |
| Our DFT code | r2scan+rvv10 | 500 | Cs2K1Zn6Au3N6H12O30 | 12.659 | 10 | −91862.33226 | 3.8814 6.3397 |  |  |
| Our DFT code | r2scan+rvv10 | 500 | Cs2K1Zn6Au3N6H12O30 | 12.915 | 10 | −91862.30675 | 3.6566 6.1699 |  |  |
| Our DFT code | hse06 | 500 | Cs2K1Zn6Au3N6H12O30 | 12.408 | 6 | −91747.31072 | 3.6589 7.0573 |  |  |
| Our DFT code | hse06 | 500 | Cs2K1Zn6Au3N6H12O30 | 12.659 | 6 | −91747.53962 | 3.4295 6.8836 |  |  |
| Our DFT code | hse06 | 500 | Cs2K1Zn6Au3N6H12O30 | 12.915 | 6 | −91747.72051 | 3.2057 6.7150 |  |  |
